# A pull to the peak of the stress for F2-1: Ge2Bi3Sb3F32

Its self-consistent runs. A gap that is reported also takes in k-points off these meshes
| Program | Functional | Cutoff (eV) | Cell | Å³/atom | k-points | Energy (eV) | Band edges on its mesh (eV) | Pressure (GPa) | Largest force (eV/Å) |
| --- | --- | --- | --- | --- | --- | --- | --- | --- | --- |
| Our DFT code | r2scan+rvv10 | 500 | Bi3Ge2Sb3F32 | 14.798 | 19 | −91227.74517 | 0.9561 6.3203 | −0.223 | 0.0010 |
| Our DFT code | r2scan+rvv10 | 500 | Bi3Ge2Sb3F32 | 14.946 | 19 | −91227.73378 | 0.8219 6.1989 | −0.528 | 0.0017 |
| Our DFT code | r2scan+rvv10 | 500 | Bi3Ge2Sb3F32 | 14.946 | 19 | −91227.73422 | 0.8294 6.1976 | −0.510 | 0.0018 |
| Our DFT code | r2scan+rvv10 | 500 | Bi3Ge2Sb3F32 | 14.797 | 19 | −91227.73391 | 0.9506 6.3157 | −0.180 | 0.0009 |
| Our DFT code | r2scan+rvv10 | 500 | Bi3Ge2Sb3F32 | 14.797 | 19 | −91227.73869 | 0.9582 6.3278 | −0.223 | 0.0018 |
| Our DFT code | r2scan+rvv10 | 500 | Bi3Ge2Sb3F32 | 14.797 | 19 | −91227.73615 | 0.9595 6.3260 | −0.156 | 0.0010 |
| Our DFT code | r2scan+rvv10 | 500 | Bi3Ge2Sb3F32 | 14.626 | 19 | −91227.76021 | 1.1037 6.4390 | −0.250 | 0.0024 |
| Our DFT code | r2scan+rvv10 | 500 | Bi3Ge2Sb3F32 | 14.586 | 19 | −91227.76089 | 1.1433 6.4704 | −0.196 | 0.0020 |
| Our DFT code | r2scan+rvv10 | 500 | Bi3Ge2Sb3F32 | 14.601 | 19 | −91227.76061 | 1.1293 6.4602 | −0.183 | 0.0011 |
| Our DFT code | r2scan+rvv10 | 500 | Bi3Ge2Sb3F32 | 14.595 | 19 | −91227.76091 | 1.1351 6.4641 | −0.199 | 0.0009 |
| Our DFT code | r2scan+rvv10 | 500 | Bi3Ge2Sb3F32 | 13.948 | 19 | −91227.20500 | 1.7040 6.7756 | 0.660 | 0.0019 |
| Our DFT code | r2scan+rvv10 | 500 | Bi3Ge2Sb3F32 | 14.361 | 19 | −91227.48095 | 1.3795 6.5758 | −0.188 | 0.0006 |
| Our DFT code | r2scan+rvv10 | 500 | Bi3Ge2Sb3F32 | 14.586 | 19 | −91227.60200 | 1.1878 6.4233 | −0.417 | 0.0011 |
| Our DFT code | r2scan+rvv10 | 500 | Bi3Ge2Sb3F32 | 14.697 | 19 | −91227.62084 | 1.0926 6.3492 | −0.460 | 0.0019 |
| Our DFT code | r2scan+rvv10 | 500 | Bi3Ge2Sb3F32 | 14.792 | 19 | −91227.62768 | 1.0021 6.2879 | −0.522 | 0.0013 |
| Our DFT code | r2scan+rvv10 | 500 | Bi3Ge2Sb3F32 | 14.918 | 19 | −91227.63769 | 0.8566 6.2005 | −0.555 | 0.0016 |
| Our DFT code | r2scan+rvv10 | 500 | Bi3Ge2Sb3F32 | 15.015 | 19 | −91227.64162 | 0.7594 6.1375 | −0.607 | 0.0024 |
| Our DFT code | r2scan+rvv10 | 500 | Bi3Ge2Sb3F32 | 14.955 | 19 | −91227.64682 | 0.8143 6.1852 | −0.512 | 0.0011 |
| Our DFT code | r2scan+rvv10 | 500 | Bi3Ge2Sb3F32 | 14.918 | 19 | −91227.64852 | 0.8489 6.2193 | −0.438 | 0.0017 |
| Our DFT code | r2scan+rvv10 | 500 | Bi3Ge2Sb3F32 | 14.418 | 19 | −91227.69450 | 1.3300 6.5824 | −0.122 | 0.0015 |
| Our DFT code | r2scan+rvv10 | 500 | Bi3Ge2Sb3F32 | 14.750 | 19 | −91227.72925 | 0.9982 6.3330 | −0.473 | 0.0019 |
| Our DFT code | r2scan+rvv10 | 500 | Bi3Ge2Sb3F32 | 14.720 | 19 | −91227.73271 | 1.0221 6.3654 | −0.320 | 0.0023 |
| Our DFT code | r2scan+rvv10 | 500 | Bi3Ge2Sb3F32 | 14.707 | 19 | −91227.73282 | 1.0345 6.3758 | −0.309 | 0.0027 |
| Our DFT code | r2scan+rvv10 | 500 | Bi3Ge2Sb3F32 | 14.816 | 19 | −91227.69381 | 0.9373 6.2902 | −0.411 | 0.0006 |
| Our DFT code | r2scan+rvv10 | 500 | Bi3Ge2Sb3F32 | 14.819 | 19 | −91227.69385 | 0.9344 6.2890 | −0.404 | 0.0016 |
| Our DFT code | r2scan+rvv10 | 500 | Bi3Ge2Sb3F32 | 14.929 | 19 | −91227.64761 | 0.8390 6.2050 | −0.501 | 0.0015 |
| Our DFT code | r2scan+rvv10 | 500 | Bi3Ge2Sb3F32 | 14.925 | 19 | −91227.64838 | 0.8426 6.2114 | −0.463 | 0.0020 |
| Our DFT code | r2scan+rvv10 | 500 | Bi3Ge2Sb3F32 | 14.919 | 19 | −91227.64855 | 0.8475 6.2183 | −0.438 | 0.0022 |
| Our DFT code | r2scan+rvv10 | 500 | Bi3Ge2Sb3F32 | 14.915 | 19 | −91227.64857 | 0.8506 6.2224 | −0.425 | 0.0016 |
| Our DFT code | r2scan+rvv10 | 500 | Bi3Ge2Sb3F32 | 15.003 | 19 | −91227.59718 | 0.7664 6.1579 | −0.595 | 0.0019 |
| Our DFT code | r2scan+rvv10 | 500 | Bi3Ge2Sb3F32 | 14.923 | 19 | −91227.59808 | 0.8440 6.2153 | −0.425 | 0.0014 |
| Our DFT code | r2scan+rvv10 | 500 | Bi3Ge2Sb3F32 | 14.960 | 19 | −91227.59955 | 0.8095 6.1877 | −0.501 | 0.0011 |
| Our DFT code | r2scan+rvv10 | 500 | Bi3Ge2Sb3F32 | 15.002 | 19 | −91227.54141 | 0.7661 6.1524 | −0.598 | 0.0011 |
| Our DFT code | r2scan+rvv10 | 500 | Bi3Ge2Sb3F32 | 15.008 | 19 | −91227.54138 | 0.7647 6.1476 | −0.595 | 0.0019 |
| Our DFT code | r2scan+rvv10 | 500 | Bi3Ge2Sb3F32 | 15.053 | 19 | −91227.47343 | 0.7191 6.1067 | −0.686 | 0.0011 |
| Our DFT code | r2scan+rvv10 | 500 | Bi3Ge2Sb3F32 | 15.065 | 19 | −91227.47346 | 0.7119 6.0971 | −0.693 | 0.0020 |
| Our DFT code | r2scan+rvv10 | 500 | Bi3Ge2Sb3F32 | 15.120 | 19 | −91227.39596 | 0.6612 6.0468 | −0.782 | 0.0017 |
| Our DFT code | r2scan+rvv10 | 500 | Bi3Ge2Sb3F32 | 15.173 | 19 | −91227.31033 | 0.6146 5.9975 | −0.861 | 0.0013 |
| Our DFT code | r2scan+rvv10 | 500 | Bi3Ge2Sb3F32 | 15.183 | 19 | −91227.31025 | 0.6106 5.9893 | −0.853 | 0.0025 |
| Our DFT code | r2scan+rvv10 | 500 | Bi3Ge2Sb3F32 | 15.244 | 19 | −91227.21785 | 0.5699 5.9327 | −0.913 | 0.0013 |
| Our DFT code | r2scan+rvv10 | 500 | Bi3Ge2Sb3F32 | 15.243 | 19 | −91227.21820 | 0.5722 5.9353 | −0.917 | 0.0014 |
| Our DFT code | r2scan+rvv10 | 500 | Bi3Ge2Sb3F32 | 15.301 | 19 | −91227.15461 | 0.7074 5.9037 | −0.843 | 0.0016 |
| Our DFT code | r2scan+rvv10 | 500 | Bi3Ge2Sb3F32 | 15.190 | 19 | −91227.18315 | 0.7896 5.9956 | −0.707 | 0.0010 |
| Our DFT code | r2scan+rvv10 | 500 | Bi3Ge2Sb3F32 | 15.106 | 19 | −91227.18586 | 0.8496 6.0620 | −0.605 | 0.0017 |
| Our DFT code | r2scan+rvv10 | 500 | Bi3Ge2Sb3F32 | 15.069 | 19 | −91227.18668 | 0.8748 6.0905 | −0.577 | 0.0019 |
| Our DFT code | r2scan+rvv10 | 500 | Bi3Ge2Sb3F32 | 15.213 | 19 | −91227.26489 | 0.5878 5.9615 | −0.887 | 0.0019 |
| Our DFT code | r2scan+rvv10 | 500 | Bi3Ge2Sb3F32 | 15.272 | 19 | −91227.18675 | 0.7105 5.9268 | −0.815 | 0.0028 |
| Our DFT code | r2scan+rvv10 | 500 | Bi3Ge2Sb3F32 | 15.177 | 19 | −91227.21182 | 0.7938 6.0039 | −0.685 | 0.0011 |
| Our DFT code | r2scan+rvv10 | 500 | Bi3Ge2Sb3F32 | 15.099 | 19 | −91227.21448 | 0.8509 6.0654 | −0.584 | 0.0012 |
| Our DFT code | r2scan+rvv10 | 500 | Bi3Ge2Sb3F32 | 15.072 | 19 | −91227.21493 | 0.8700 6.0863 | −0.562 | 0.0011 |
